# Thermal expansion and heat capacity: SrCoCu3O4, polymorph S185

The nominal charges in SrCoCu3O4 are Sr +2, Co +3, Cu +1 and O -2.

Thermal expansion and heat capacity of polymorph S185, from harmonic phonons in the learned potential
| At 300 K | Value | Error bar | The bar covers |
| --- | --- | --- | --- |
| Volume expansion, first order (10⁻⁶/K) | 7.5 | ±2.6 | supercell, mesh and strain |
| Grüneisen parameter, αBV/Cv | 0.24 | ±0.08 | supercell, mesh and strain |
| Cp (J/(K mol of atoms)) | 20.50 | ±0.01 | supercell, mesh and strain; the expansion's bar |
| Vibrational entropy (J/(K mol of atoms)) | 27.34 | ±0.01 | supercell, mesh and strain |
| Static bulk modulus (GPa) | 74.2 | ±0.1 | supercell, mesh and strain |
| Cp (J/(g K)) | 0.460 | ±0.001 | supercell, mesh and strain; the expansion's bar |
| Debye temperature of the hot limit, from the mean square frequency (K) | 663 | not calculated | nothing |

Linear expansion of S185 at 300 K, to first order (10⁻⁶/K)
| Run | Along a | Along b | Along c | Least principal value | Middle | Greatest |
| --- | --- | --- | --- | --- | --- | --- |
| Main | −0.3 | 11.6 | −3.4 | −6.5 | −0.9 | 14.9 |
| Repeated with other settings | 5.7 | 6.8 | −2.3 | −3.1 | 2.6 | 10.7 |

Against temperature
| T (K) | Volume expansion, first order (10⁻⁶/K) | Volume expansion, quasi-harmonic over volume (10⁻⁶/K) | Cp, first order (J/(g K)) | Bulk modulus, quasi-harmonic over volume (GPa) |
| --- | --- | --- | --- | --- |
| 100 | −2.4 | none | 0.261 | none |
| 200 | 3.8 | none | 0.390 | none |
| 300 | 7.5 | none | 0.460 | none |
| 400 | 9.4 | none | 0.497 | none |
| 600 | 11.1 | none | 0.530 | none |
| 900 | 12.0 | none | 0.548 | none |

Sources of the error bar on the first-order volume expansion of S185, added in quadrature
| Source | Arithmetic | Change (10⁻⁶/K) |
| --- | --- | --- |
| supercell, mesh and strain | 10.10 − 7.49 | 2.61 |

Limits and warnings
No bar covers anharmonicity beyond the quasi-harmonic level or the functional's error. Over all directions, the two runs' linear expansions of S185 differ by up to 13.5 × 10⁻⁶/K, or 63% of the range of the main run's principal values, so the anisotropy isn't resolved.
For S185 the route over volume gave too little to compare with, so the expansion's bar lacks the two theories' difference, which may be its largest part.
The potential has no spins, so magnetic order, its heat capacity and its coupling to the lattice are left out.
For Co in S185 42% of the rms force isn't harmonic at 600 K, so that element's motion is rough from there.
No separate long-range electric term is added to the phonons, so the splitting of longitudinal from transverse optical modes is missing at Γ and rough near it.
Values above room temperature assume that the phase survives.

Wall time and hardware
The relaxation and the phonons at rest, under strain and at each volume, with their tests, in the learned potential, for S185 (18 atoms in the cell): 82 s on one H100 and 20 CPU cores, both shared with up to five other calculations.
